# Thermal expansion and heat capacity: Sm4Au3Br11, polymorph S3

The nominal charges in Sm4Au3Br11 are Sm +2, Au +1 and Br -1.

Thermal expansion and heat capacity of polymorph S3, from harmonic phonons in the learned potential
| At 300 K | Value | Error bar | The bar covers |
| --- | --- | --- | --- |
| Volume expansion, first order (10⁻⁶/K) | 46.0 | ±2.8 | supercell, mesh and strain; the two theories |
| Volume expansion, quasi-harmonic over volume (10⁻⁶/K) | 48.5 | ±2.7 | the two theories; the fit's range |
| Grüneisen parameter, αBV/Cv | 0.79 | ±0.04 | supercell, mesh and strain; the two theories |
| Cp (J/(K mol of atoms)) | 24.76 | ±0.05 | supercell, mesh and strain; the expansion's bar |
| Vibrational entropy (J/(K mol of atoms)) | 45.26 | ±0.01 | supercell, mesh and strain |
| Static bulk modulus (GPa) | 24.1 | ±0.1 | supercell, mesh and strain |
| Bulk modulus, quasi-harmonic over volume (GPa) | 21.7 | ±0.3 | the fit's range |
| Cp (J/(g K)) | 0.215 | ±0.001 | supercell, mesh and strain; the expansion's bar |
| Debye temperature of the hot limit, from the mean square frequency (K) | 213 | not calculated | nothing |

Linear expansion of S3 at 300 K, to first order (10⁻⁶/K)
| Run | Along a | Along b | Along c | Least principal value | Middle | Greatest |
| --- | --- | --- | --- | --- | --- | --- |
| Main | 11.6 | 5.3 | 31.0 | −2.1 | 14.6 | 33.5 |
| Repeated with other settings | 9.9 | 5.5 | 31.7 | −2.4 | 14.0 | 33.2 |

Against temperature
| T (K) | Volume expansion, first order (10⁻⁶/K) | Volume expansion, quasi-harmonic over volume (10⁻⁶/K) | Cp, first order (J/(g K)) | Bulk modulus, quasi-harmonic over volume (GPa) |
| --- | --- | --- | --- | --- |
| 100 | 38.5 | 39.5 | 0.177 | 23.0 |
| 200 | 44.6 | 46.4 | 0.207 | 22.3 |
| 300 | 46.0 | 48.5 | 0.215 | 21.7 |
| 400 | 46.5 | 49.8 | 0.219 | 21.0 |
| 600 | 46.8 | 51.7 | 0.223 | 19.8 |
| 900 | 47.0 | 54.2 | 0.228 | 18.0 |

Sources of the error bar on the first-order volume expansion of S3, added in quadrature
| Source | Arithmetic | Change (10⁻⁶/K) |
| --- | --- | --- |
| supercell, mesh and strain | 44.77 − 45.99 | −1.22 |
| the two theories | 48.51 − 45.99 | 2.52 |

Limits and warnings
No bar covers anharmonicity beyond the quasi-harmonic level or the functional's error.
The potential has no spins, so magnetic order, its heat capacity and its coupling to the lattice are left out.
For Sm in S3 41% of the rms force isn't harmonic at 600 K, so that element's motion is rough from there.
No separate long-range electric term is added to the phonons, so the splitting of longitudinal from transverse optical modes is missing at Γ and rough near it.
Values above room temperature assume that the phase survives. The electrons' heat capacity is left out.

Wall time and hardware
The relaxation and the phonons at rest, under strain and at each volume, with their tests, in the learned potential, for S3 (36 atoms in the cell): 90 s on one H100 and 20 CPU cores, both shared with up to five other calculations.
